# More states and competing phases in DFT: Cs3K4Hg9Au2Cl27

DFT here is VASP in r²SCAN+rVV10.

CsAuCl2, as DFT relaxed it:
C2/c; a 7.923, b 11.540, c 5.943, α 90.0, β 109.7, γ 90.0
Cs 4e 0.500 0.156 0.750
Au 4a 0.000 0.000 0.500
Cl 8f 0.743 0.111 0.356
Cs has 8 Cl at 3.50–3.57 Å; Au has 2 Cl at 2.31 Å.

The relaxation of CsAuCl2 on the coarser k-mesh, printed by the script:
step   energy/eV  volume/Å³  force/(eV/Å)  pressure/GPa  cycles
   1  -185.19996    254.775        0.1687         0.452       9
   2  -185.19685      259.9        0.1625         0.102      12
   3  -185.20869    255.785        0.0128         0.027      11

VASP's OSZICAR for CsAuCl2, on the final 4×4×4 k-mesh:
       N       E                     dE             d eps       ncg     rms          rms(c)
DAV:   1    -0.185233310882E+03   -0.18523E+03   -0.23468E+00  3672   0.101E+01    0.417E+00
DAV:   2    -0.185208290385E+03    0.25020E-01   -0.17288E-01  4680   0.677E+00    0.387E+00
DAV:   3    -0.185209367160E+03   -0.10768E-02   -0.53103E-02  4992   0.210E+00    0.235E+00
DAV:   4    -0.185210957171E+03   -0.15900E-02   -0.17503E-02  4632   0.232E+00    0.361E-01
DAV:   5    -0.185209777767E+03    0.11794E-02   -0.26467E-03  4712   0.907E-01    0.161E-01
DAV:   6    -0.185209533170E+03    0.24460E-03   -0.20596E-03  5112   0.624E-01    0.619E-02
DAV:   7    -0.185209574155E+03   -0.40985E-04   -0.25752E-04  4296   0.117E-01    0.369E-02
DAV:   8    -0.185209577007E+03   -0.28521E-05   -0.10376E-05  3256   0.655E-02    0.172E-02
DAV:   9    -0.185209577114E+03   -0.10686E-06   -0.48810E-06  2664   0.244E-02
   1 F= -.18520958E+03 E0= -.18520958E+03  d E =-.387951E-68

KAuCl2, as DFT relaxed it:
Pa-3; a 7.629, b 7.629, c 7.629, α 90.0, β 90.0, γ 90.0
K 4b 0.000 0.500 0.000
Au 4a 0.500 0.000 0.500
Cl 8c 0.827 0.827 0.827
K has 6 Cl at 3.12 Å; Au has 2 Cl at 2.28 Å.

The relaxation of KAuCl2 on the coarser k-mesh, printed by the script:
step   energy/eV  volume/Å³  force/(eV/Å)  pressure/GPa  cycles
   1  -297.04501    449.543        0.1443         0.167       9
   2   -297.0469    440.612        0.1465         0.477      15
   3   -297.0546    444.008        0.0018         0.025      11

VASP's OSZICAR for KAuCl2, on the final 3×3×3 k-mesh:
       N       E                     dE             d eps       ncg     rms          rms(c)
DAV:   1    -0.297053603802E+03   -0.29705E+03   -0.36419E+00  1288   0.173E+01    0.886E+00
DAV:   2    -0.297051536876E+03    0.20669E-02   -0.16754E-01  1520   0.333E+00    0.494E+00
DAV:   3    -0.297053775732E+03   -0.22389E-02   -0.22965E-02  1528   0.117E+00    0.634E-01
DAV:   4    -0.297054170525E+03   -0.39479E-03   -0.31445E-03  1504   0.401E-01    0.242E-01
DAV:   5    -0.297054063182E+03    0.10734E-03   -0.70017E-04  1520   0.165E-01    0.105E-01
DAV:   6    -0.297054094036E+03   -0.30854E-04   -0.17085E-04  1360   0.881E-02    0.432E-02
DAV:   7    -0.297054089871E+03    0.41648E-05   -0.64850E-06   712   0.318E-02
   1 F= -.29705409E+03 E0= -.29705409E+03  d E =-.695918E-48

KHg2AuCl6, as DFT relaxed it:
C2/c; a 13.851, b 11.836, c 7.206, α 90.0, β 113.5, γ 90.0
K 4e 0.000 0.684 0.250
Hg 8f 0.737 0.429 0.071
Au 4e 0.000 0.224 0.250
Cl 8f 0.122 0.465 0.524
Cl 8f 0.609 0.583 0.707
Cl 8f 0.154 0.775 0.702
K has 8 Cl at 3.21–3.29 Å; Hg has 2 Cl at 2.34–2.37 Å; Au has 2 Cl at 2.29 Å.

The relaxation of KHg2AuCl6 on the coarser k-mesh, printed by the script:
step   energy/eV  volume/Å³  force/(eV/Å)  pressure/GPa  cycles
   1  -399.04487    543.569        0.2774          0.72       8
   2  -399.04021    532.761         0.279         1.077      12
   3  -399.08325    540.837        0.0377         0.067      15
   4  -399.08559    540.854        0.0204         0.006      11
   5  -399.08497    539.887        0.0115         0.023      13
   6  -399.07399    537.373        0.0472         0.201      16
   7  -399.08433    539.242        0.0228         0.132      13
   8    -399.085    539.389         0.009         0.129      15
   9  -399.08523    539.853        0.0132         0.138      13
  10   -399.0767    548.415        0.0454        -0.178      12
  11  -399.08571    541.593        0.0121          0.04      12

VASP's OSZICAR for KHg2AuCl6, on the final 4×3×3 k-mesh:
       N       E                     dE             d eps       ncg     rms          rms(c)
DAV:   1    -0.399087181314E+03   -0.39909E+03   -0.46568E+00  5552   0.128E+01    0.561E+00
DAV:   2    -0.399082777427E+03    0.44039E-02   -0.32344E-01  6944   0.458E+00    0.400E+00
DAV:   3    -0.399088968818E+03   -0.61914E-02   -0.10476E-01  7376   0.303E+00    0.112E+00
DAV:   4    -0.399085636402E+03    0.33324E-02   -0.24078E-02  6728   0.169E+00    0.304E-01
DAV:   5    -0.399086220796E+03   -0.58439E-03   -0.71821E-03  7184   0.400E-01    0.156E-01
DAV:   6    -0.399086045243E+03    0.17555E-03   -0.10539E-03  6632   0.390E-01    0.940E-02
DAV:   7    -0.399086072149E+03   -0.26906E-04   -0.23469E-04  4888   0.636E-02    0.196E-02
DAV:   8    -0.399086074004E+03   -0.18545E-05   -0.61818E-06  2912   0.300E-02
   1 F= -.39908607E+03 E0= -.39908607E+03  d E =-.109643E-41

CsHg2AuCl6, as DFT relaxed it:
C2/c; a 13.981, b 12.573, c 7.383, α 90.0, β 113.3, γ 90.0
Cs 4e 0.000 0.307 0.250
Hg 8f 0.262 0.567 0.430
Au 4e 0.000 0.773 0.250
Cl 8f 0.123 0.467 0.023
Cl 8f 0.160 0.227 0.735
Cl 8f 0.389 0.570 0.300
Cs has 8 Cl at 3.44–3.54 Å; Hg has 2 Cl at 2.33–2.35 Å; Au has 2 Cl at 2.29 Å.

The relaxation of CsHg2AuCl6 on the coarser k-mesh, printed by the script:
step   energy/eV  volume/Å³  force/(eV/Å)  pressure/GPa  cycles
   1  -435.69899     594.79         0.256         0.717       9
   2  -435.69129    606.759        0.2495         0.431      13
   3  -435.73112     596.12        0.0253         0.095      13
   4  -435.73174    595.997        0.0089         0.028      13
   5  -435.73175    594.923        0.0085         0.027      13
   6  -435.71414     583.52        0.0416         0.428      14
   7  -435.73154     593.77        0.0042         0.113      12
   8  -435.73177    594.341        0.0064         0.136      13
   9  -435.69475    611.288        0.0794        -0.221      16
  10  -435.73192    596.015        0.0065         0.076      15

VASP's OSZICAR for CsHg2AuCl6, on the final 4×3×3 k-mesh:
       N       E                     dE             d eps       ncg     rms          rms(c)
DAV:   1    -0.435743039487E+03   -0.43574E+03   -0.45688E+00  4968   0.120E+01    0.520E+00
DAV:   2    -0.435733519123E+03    0.95204E-02   -0.43788E-01  7136   0.585E+00    0.416E+00
DAV:   3    -0.435733447054E+03    0.72069E-04   -0.13015E-01  6912   0.287E+00    0.159E+00
DAV:   4    -0.435732069014E+03    0.13780E-02   -0.21167E-02  6840   0.139E+00    0.287E-01
DAV:   5    -0.435732235644E+03   -0.16663E-03   -0.46968E-03  6944   0.362E-01    0.209E-01
DAV:   6    -0.435732237525E+03   -0.18816E-05   -0.62822E-04  6376   0.270E-01    0.930E-02
DAV:   7    -0.435732251348E+03   -0.13823E-04   -0.12327E-04  5392   0.958E-02    0.285E-02
DAV:   8    -0.435732254737E+03   -0.33890E-05   -0.94172E-06  3008   0.254E-02
   1 F= -.43573225E+03 E0= -.43573225E+03  d E =-.116882E-90

KHgAuCl4, as DFT relaxed it:
Pbcn; a 7.076, b 14.608, c 7.238, α 90.0, β 90.0, γ 90.0
K 4c 0.500 0.137 0.250
Hg 4c 0.500 0.547 0.750
Au 4c 0.500 0.691 0.250
Cl 8d 0.281 0.961 0.420
Cl 8d 0.338 0.305 0.023
K has 8 Cl at 3.17–3.25 Å; Hg has 2 Cl at 2.34 Å; Au has 2 Cl at 2.28 Å.

The relaxation of KHgAuCl4 on the coarser k-mesh, printed by the script:
step   energy/eV  volume/Å³  force/(eV/Å)  pressure/GPa  cycles
   1  -547.86112    758.664        0.2748         0.592       8
   2  -547.86571    743.566        0.2715         0.928      14
   3  -547.91694    749.584        0.0721        -0.043      20
   4  -547.92463    752.171        0.0167         0.015      14
   5  -547.92731    750.858         0.011         0.045      11
   6  -547.92672     748.16        0.0149         0.074      12

VASP's OSZICAR for KHgAuCl4, on the final 4×3×2 k-mesh:
       N       E                     dE             d eps       ncg     rms          rms(c)
DAV:   1    -0.547984862607E+03   -0.54798E+03   -0.74226E+00  7424   0.140E+01    0.726E+00
DAV:   2    -0.547924237775E+03    0.60625E-01   -0.38608E-01  7756   0.534E+00    0.538E+00
DAV:   3    -0.547941633280E+03   -0.17396E-01   -0.25252E-01  8376   0.323E+00    0.150E+00
DAV:   4    -0.547930227490E+03    0.11406E-01   -0.50971E-02  7960   0.219E+00    0.789E-01
DAV:   5    -0.547931141553E+03   -0.91406E-03   -0.19326E-02  8480   0.639E-01    0.260E-01
DAV:   6    -0.547930884790E+03    0.25676E-03   -0.27178E-03  7864   0.545E-01    0.982E-02
DAV:   7    -0.547930906998E+03   -0.22208E-04   -0.43719E-04  7472   0.144E-01    0.331E-02
DAV:   8    -0.547930912767E+03   -0.57691E-05   -0.86365E-06  3456   0.349E-02
   1 F= -.54793091E+03 E0= -.54793091E+03  d E =-.324755E-25

CsK2Hg4Cl11, as DFT relaxed it:
P1; a 8.600, b 9.032, c 14.876, α 81.1, β 81.7, γ 61.6
Cs 0.263 0.485 0.490
Cs 0.222 0.423 0.781
K 0.736 0.393 0.784
K 0.266 0.629 0.188
K 0.769 0.626 0.188
K 0.756 0.502 0.486
Hg 0.704 0.893 0.892
Hg 0.294 0.126 0.093
Hg 0.744 0.958 0.626
Hg 0.277 0.020 0.356
Hg 0.214 0.893 0.893
Hg 0.794 0.121 0.093
Hg 0.244 0.958 0.626
Hg 0.784 0.020 0.356
Cl 0.826 0.598 0.904
Cl 0.450 0.973 0.765
Cl 0.146 0.421 0.087
Cl 0.570 0.179 0.926
Cl 0.447 0.841 0.056
Cl 0.620 0.256 0.629
Cl 0.549 0.049 0.217
Cl 0.031 0.951 0.492
Cl 0.443 0.721 0.343
Cl 0.865 0.658 0.634
Cl 0.109 0.319 0.350
Cl 0.380 0.598 0.905
Cl 0.977 0.919 0.768
Cl 0.647 0.414 0.098
Cl 0.045 0.179 0.927
Cl 0.944 0.836 0.054
Cl 0.066 0.257 0.629
Cl 0.060 0.032 0.213
Cl 0.504 0.003 0.490
Cl 0.921 0.722 0.343
Cl 0.418 0.658 0.634
Cl 0.654 0.318 0.353
Cs has 10 Cl at 3.37–3.92 Å; K has 7 or 8 Cl at 3.11–3.48 Å; Hg has 2 Cl at 2.33–2.40 Å.

The relaxation of CsK2Hg4Cl11 on the coarser k-mesh, printed by the script:
step   energy/eV  volume/Å³  force/(eV/Å)  pressure/GPa  cycles
   1  -649.31458    996.461        0.2519          0.82       9
   2  -649.30342   1016.505        0.2475         0.404      13
   3  -649.38422   1000.886        0.0256         0.121      15
   4  -649.38691   1000.788        0.0183         0.065      14

VASP's OSZICAR for CsK2Hg4Cl11, on the final 3×3×2 k-mesh:
       N       E                     dE             d eps       ncg     rms          rms(c)
DAV:   1    -0.649394046323E+03   -0.64939E+03   -0.75266E+00  5944   0.124E+01    0.441E+00
DAV:   2    -0.649396782711E+03   -0.27364E-02   -0.49346E-01  7728   0.349E+00    0.346E+00
DAV:   3    -0.649399385265E+03   -0.26026E-02   -0.67016E-02  7488   0.133E+00    0.159E+00
DAV:   4    -0.649400796856E+03   -0.14116E-02   -0.87698E-03  7560   0.522E-01    0.863E-01
DAV:   5    -0.649401215602E+03   -0.41875E-03   -0.22411E-03  6744   0.184E-01    0.206E-01
DAV:   6    -0.649401141070E+03    0.74531E-04   -0.82282E-04  7544   0.187E-01    0.116E-01
DAV:   7    -0.649401155276E+03   -0.14205E-04   -0.16494E-04  6000   0.398E-02    0.789E-02
DAV:   8    -0.649401155114E+03    0.16212E-06   -0.20056E-05  3584   0.373E-02
   1 F= -.64940116E+03 E0= -.64940116E+03  d E =-.335980E-15

Cs2K3Hg6AuCl18, as DFT relaxed it:
P1; a 9.981, b 12.587, c 15.045, α 102.4, β 94.8, γ 110.6
Cs 0.204 0.631 0.179
Cs 0.753 0.828 0.670
Cs 0.800 0.365 0.823
Cs 0.844 0.276 0.178
K 0.918 0.850 0.341
K 0.121 0.154 0.660
K 0.256 0.185 0.341
K 0.130 0.705 0.812
K 0.445 0.494 0.663
K 0.566 0.518 0.331
Hg 0.026 0.865 0.049
Hg 0.159 0.826 0.551
Hg 0.533 0.857 0.449
Hg 0.595 0.822 0.968
Hg 0.374 0.199 0.041
Hg 0.495 0.164 0.540
Hg 0.875 0.182 0.455
Hg 0.976 0.136 0.942
Hg 0.725 0.571 0.053
Hg 0.822 0.502 0.543
Hg 0.192 0.503 0.455
Hg 0.292 0.453 0.943
Au 0.530 0.983 0.867
Au 0.406 0.952 0.174
Cl 0.809 0.811 0.125
Cl 0.194 0.728 0.403
Cl 0.489 0.948 0.595
Cl 0.564 0.764 0.301
Cl 0.188 0.917 0.225
Cl 0.445 0.795 0.775
Cl 0.222 0.944 0.967
Cl 0.134 0.911 0.704
Cl 0.199 0.026 0.482
Cl 0.357 0.703 0.990
Cl 0.472 0.638 0.510
Cl 0.816 0.861 0.903
Cl 0.053 0.122 0.091
Cl 0.549 0.079 0.393
Cl 0.822 0.280 0.598
Cl 0.918 0.096 0.307
Cl 0.476 0.242 0.197
Cl 0.879 0.116 0.788
Cl 0.620 0.174 0.957
Cl 0.461 0.253 0.691
Cl 0.536 0.372 0.479
Cl 0.620 0.990 0.119
Cl 0.837 0.984 0.516
Cl 0.272 0.205 0.894
Cl 0.422 0.471 0.093
Cl 0.883 0.402 0.399
Cl 0.133 0.600 0.604
Cl 0.217 0.417 0.295
Cl 0.816 0.552 0.198
Cl 0.188 0.434 0.788
Cl 0.987 0.637 0.984
Cl 0.796 0.576 0.705
Cl 0.849 0.690 0.478
Cl 0.030 0.372 0.008
Cl 0.175 0.315 0.522
Cl 0.595 0.536 0.901
Cs has 9 Cl at 3.29–3.77 Å; K has 7 to 9 Cl at 3.09–3.74 Å; Hg has 2 to 5 Cl at 2.35–2.90 Å; Au has 2 Cl at 2.28–2.30 Å.

The relaxation of Cs2K3Hg6AuCl18 on the coarser k-mesh, printed by the script:
step    energy/eV  volume/Å³  force/(eV/Å)  pressure/GPa  cycles
   1  -1121.48914    1706.22        0.3043         0.795      10
   2   -1121.4582   1740.547        0.2967         0.477      12
   3  -1121.64779   1702.624        0.0661         0.125      16
   4  -1121.65663   1701.985         0.026         0.047      14

VASP's OSZICAR for Cs2K3Hg6AuCl18, on the final 3×2×2 k-mesh:
       N       E                     dE             d eps       ncg     rms          rms(c)
DAV:   1    -0.112166394784E+04   -0.11217E+04   -0.13542E+01  8250   0.143E+01    0.848E+00
DAV:   2    -0.112164747574E+04    0.16472E-01   -0.10558E+00 10575   0.492E+00    0.555E+00
DAV:   3    -0.112164961778E+04   -0.21420E-02   -0.22265E-01 10845   0.223E+00    0.163E+00
DAV:   4    -0.112164920668E+04    0.41110E-03   -0.50703E-02 10410   0.106E+00    0.110E+00
DAV:   5    -0.112164884250E+04    0.36418E-03   -0.10990E-02 11295   0.364E-01    0.278E-01
DAV:   6    -0.112164866113E+04    0.18137E-03   -0.14479E-03 10440   0.202E-01    0.155E-01
DAV:   7    -0.112164856207E+04    0.99060E-04   -0.30402E-04  8535   0.659E-02    0.817E-02
DAV:   8    -0.112164848873E+04    0.73337E-04   -0.10285E-04  7635   0.772E-02    0.270E-02
DAV:   9    -0.112164848581E+04    0.29230E-05   -0.17526E-04  7500   0.336E-02
   1 F= -.11216485E+04 E0= -.11216485E+04  d E =-.944261E-25

Cs2K2Hg6AuCl17, as DFT relaxed it:
P1; a 10.688, b 11.506, c 15.400, α 87.6, β 77.1, γ 66.2
Cs 0.378 0.823 0.250
Cs 0.588 0.293 0.753
Cs 0.871 0.346 0.260
Cs 0.096 0.770 0.743
K 0.418 0.322 0.186
K 0.550 0.795 0.817
K 0.836 0.901 0.254
K 0.131 0.215 0.749
Hg 0.271 0.108 0.038
Hg 0.696 0.008 0.966
Hg 0.194 0.790 0.004
Hg 0.984 0.058 0.502
Hg 0.566 0.183 0.469
Hg 0.400 0.933 0.535
Hg 0.779 0.650 0.037
Hg 0.189 0.466 0.967
Hg 0.773 0.327 0.999
Hg 0.483 0.558 0.501
Hg 0.079 0.677 0.448
Hg 0.887 0.439 0.555
Au 0.698 0.794 0.546
Au 0.268 0.322 0.457
Cl 0.609 0.660 0.623
Cl 0.479 0.142 0.617
Cl 0.311 0.931 0.691
Cl 0.655 0.185 0.313
Cl 0.035 0.052 0.346
Cl 0.801 0.919 0.468
Cl 0.353 0.652 0.882
Cl 0.259 0.029 0.901
Cl 0.714 0.961 0.813
Cl 0.101 0.938 0.125
Cl 0.708 0.087 0.102
Cl 0.253 0.156 0.190
Cl 0.931 0.064 0.657
Cl 0.234 0.809 0.496
Cl 0.486 0.975 0.387
Cl 0.438 0.248 0.976
Cl 0.530 0.869 0.028
Cl 0.164 0.198 0.536
Cl 0.006 0.628 0.596
Cl 0.851 0.404 0.708
Cl 0.115 0.712 0.295
Cl 0.603 0.619 0.375
Cl 0.357 0.456 0.380
Cl 0.867 0.178 0.878
Cl 0.782 0.564 0.900
Cl 0.191 0.435 0.817
Cl 0.614 0.464 0.121
Cl 0.185 0.552 0.104
Cl 0.776 0.681 0.187
Cl 0.364 0.497 0.628
Cl 0.732 0.306 0.507
Cl 0.961 0.487 0.407
Cl 0.957 0.779 0.968
Cl 0.010 0.337 0.035
Cs has 9 Cl at 3.35–3.84 Å; K has 7 Cl at 3.06–3.61 Å; Hg has 2 or 3 Cl at 2.32–2.84 Å; Au has 2 Cl at 2.28–2.29 Å.

The relaxation of Cs2K2Hg6AuCl17 on the coarser k-mesh, printed by the script:
step    energy/eV  volume/Å³  force/(eV/Å)  pressure/GPa  cycles
   1  -1084.26511   1687.293        0.2911          0.71      10
   2  -1084.23052   1721.262        0.2826         0.415      11
   3  -1084.39394   1680.859        0.0629         0.097      16
   4  -1084.39944   1685.816        0.0228         0.038      14

VASP's OSZICAR for Cs2K2Hg6AuCl17, on the final 3×2×2 k-mesh:
       N       E                     dE             d eps       ncg     rms          rms(c)
DAV:   1    -0.108443822500E+04   -0.10844E+04   -0.13180E+01  8070   0.142E+01    0.846E+00
DAV:   2    -0.108439753254E+04    0.40692E-01   -0.82674E-01  9870   0.459E+00    0.560E+00
DAV:   3    -0.108441301603E+04   -0.15483E-01   -0.26227E-01 10740   0.221E+00    0.160E+00
DAV:   4    -0.108440698330E+04    0.60327E-02   -0.45286E-02 10050   0.119E+00    0.118E+00
DAV:   5    -0.108440794468E+04   -0.96138E-03   -0.14291E-02 10560   0.405E-01    0.354E-01
DAV:   6    -0.108440750325E+04    0.44143E-03   -0.22801E-03  9765   0.283E-01    0.138E-01
DAV:   7    -0.108440754909E+04   -0.45846E-04   -0.49898E-04 10155   0.609E-02    0.105E-01
DAV:   8    -0.108440755055E+04   -0.14569E-05   -0.19416E-05  4395   0.269E-02
   1 F= -.10844076E+04 E0= -.10844076E+04  d E =-.651945E-24

Cs2K2Hg5AuCl15, as DFT relaxed it:
P1; a 11.478, b 12.021, c 12.351, α 98.4, β 93.1, γ 117.9
Cs 0.019 0.834 0.823
Cs 0.130 0.545 0.412
Cs 0.456 0.655 0.189
Cs 0.246 0.243 0.997
K 0.566 0.335 0.803
K 0.351 0.938 0.619
K 0.644 0.069 0.413
K 0.948 0.139 0.219
Hg 0.910 0.835 0.428
Hg 0.217 0.957 0.236
Hg 0.696 0.381 0.181
Hg 0.977 0.444 0.971
Hg 0.500 0.016 0.021
Hg 0.794 0.102 0.809
Hg 0.290 0.578 0.787
Hg 0.610 0.771 0.643
Hg 0.109 0.212 0.606
Hg 0.391 0.307 0.414
Au 0.099 0.696 0.115
Au 0.666 0.579 0.547
Cl 0.028 0.764 0.535
Cl 0.942 0.647 0.231
Cl 0.779 0.886 0.315
Cl 0.065 0.968 0.103
Cl 0.855 0.946 0.636
Cl 0.684 0.614 0.736
Cl 0.804 0.316 0.305
Cl 0.725 0.241 0.984
Cl 0.593 0.458 0.065
Cl 0.876 0.518 0.849
Cl 0.645 0.551 0.359
Cl 0.520 0.250 0.525
Cl 0.623 0.967 0.146
Cl 0.534 0.847 0.810
Cl 0.372 0.045 0.881
Cl 0.664 0.139 0.677
Cl 0.438 0.162 0.196
Cl 0.332 0.881 0.348
Cl 0.417 0.526 0.905
Cl 0.326 0.446 0.590
Cl 0.174 0.660 0.692
Cl 0.477 0.773 0.482
Cl 0.262 0.746 0.002
Cl 0.091 0.408 0.118
Cl 0.232 0.139 0.712
Cl 0.144 0.068 0.407
Cl 0.958 0.239 0.487
Cl 0.273 0.358 0.285
Cl 0.054 0.324 0.804
Cl 0.897 0.043 0.943
Cs has 10 Cl at 3.44–4.07 Å; K has 8 or 9 Cl at 3.14–3.73 Å; Hg has 2 to 4 Cl at 2.34–2.81 Å; Au has 2 Cl at 2.28–2.29 Å.

The relaxation of Cs2K2Hg5AuCl15 on the coarser k-mesh, printed by the script:
step   energy/eV  volume/Å³  force/(eV/Å)  pressure/GPa  cycles
   1  -959.23511   1471.745        0.2733         0.769       9
   2  -959.21925   1501.359        0.2686         0.401      11
   3  -959.34288   1475.493        0.1305         0.126      16
   4  -959.34348   1480.904        0.0928        -0.004      15
   5   -959.3531   1478.703         0.042          0.02      12
   6  -959.33668   1469.516        0.1742         0.175      17
   7  -959.35326   1475.252        0.0227         0.101      14

VASP's OSZICAR for Cs2K2Hg5AuCl15, on the final 3×3×2 k-mesh:
       N       E                     dE             d eps       ncg     rms          rms(c)
DAV:   1    -0.959365687277E+03   -0.95937E+03   -0.10896E+01  8820   0.128E+01    0.690E+00
DAV:   2    -0.959363287288E+03    0.24000E-02   -0.63762E-01 10755   0.383E+00    0.478E+00
DAV:   3    -0.959367069378E+03   -0.37821E-02   -0.15469E-01 11505   0.205E+00    0.157E+00
DAV:   4    -0.959366614569E+03    0.45481E-03   -0.31315E-02 10980   0.951E-01    0.872E-01
DAV:   5    -0.959367081490E+03   -0.46692E-03   -0.77213E-03 11655   0.380E-01    0.310E-01
DAV:   6    -0.959366705803E+03    0.37569E-03   -0.17747E-03 10230   0.321E-01    0.104E-01
DAV:   7    -0.959366731889E+03   -0.26086E-04   -0.54691E-04 10425   0.652E-02    0.897E-02
DAV:   8    -0.959366737266E+03   -0.53766E-05   -0.52002E-05  5985   0.641E-02
   1 F= -.95936674E+03 E0= -.95936674E+03  d E =-.687280E-70

AuCl, as DFT relaxed it:
I41/amd (origin choice 1); a 6.728, b 6.728, c 8.603, α 90.0, β 90.0, γ 90.0
Au 8c 0.250 0.500 0.375
Cl 8e 0.000 0.000 0.691
Au has 2 Cl at 2.31 Å.

The relaxation of AuCl on the coarser k-mesh, printed by the script:
step   energy/eV  volume/Å³  force/(eV/Å)  pressure/GPa  cycles
   1  -223.06669    207.468        0.0081        -1.062       9
   2  -223.09241    203.345        0.0059        -0.712      13
   3  -223.11717     194.03        0.0166         0.077      11
   4  -223.11736    194.714         0.004         0.056      12

VASP's OSZICAR for AuCl, on the final 5×5×5 k-mesh:
       N       E                     dE             d eps       ncg     rms          rms(c)
DAV:   1    -0.223147315204E+03   -0.22315E+03   -0.23739E+00  3608   0.136E+01    0.708E+00
DAV:   2    -0.223122004791E+03    0.25310E-01   -0.15082E-01  4432   0.593E+00    0.520E+00
DAV:   3    -0.223126743740E+03   -0.47389E-02   -0.70839E-02  4264   0.259E+00    0.400E-01
DAV:   4    -0.223122301303E+03    0.44424E-02   -0.21450E-02  4216   0.241E+00    0.156E-01
DAV:   5    -0.223122508851E+03   -0.20755E-03   -0.27583E-03  3936   0.464E-01    0.854E-02
DAV:   6    -0.223122517898E+03   -0.90476E-05   -0.20578E-04  4568   0.178E-01    0.457E-02
DAV:   7    -0.223122526657E+03   -0.87589E-05   -0.21478E-05  3240   0.475E-02    0.163E-02
DAV:   8    -0.223122529050E+03   -0.23925E-05   -0.90107E-07  1872   0.174E-02
   1 F= -.22312253E+03 E0= -.22312253E+03  d E =-.193102E-87

HgCl2, as DFT relaxed it:
Pnma; a 12.673, b 5.870, c 4.304, α 90.0, β 90.0, γ 90.0
Hg 4c 0.375 0.250 0.951
Cl 4c 0.232 0.250 0.620
Cl 4c 0.516 0.250 0.290
Hg has 2 Cl at 2.30 Å.

The relaxation of HgCl2 on the coarser k-mesh, printed by the script:
step   energy/eV  volume/Å³  force/(eV/Å)  pressure/GPa  cycles
   1  -248.61051     523.93        0.1854        -0.602       9
   2  -248.67109    513.508        0.1848        -0.595      14
   3  -248.78042    496.146        0.1823        -0.597      11
   4    -248.891    479.257         0.175        -0.551      11
   5  -249.00294    462.828        0.1713        -0.478      11
   6   -249.1154    446.892        0.1734        -0.365      11
   7  -249.22831    431.402        0.2133        -0.214      11
   8  -249.34207    416.347        0.2612        -0.029      11
   9  -249.46848    400.659        0.3225         0.261      14
  10  -249.67103    381.141         0.439         0.713      15
  11  -249.84442    366.883        0.5234         1.083      15
  12  -250.01306    353.835        0.5776         1.417      15
  13  -250.17577    341.403        0.5862         1.692      14
  14  -250.32076    329.547        0.5367          1.89      15
  15  -250.43229    318.598        0.4506         1.965      15
  16  -250.48612    315.527        0.1875         1.018      15
  17  -250.50537    316.126        0.2913          0.99      12
  18  -250.51887     321.28        0.1681         0.429      11
  19  -250.53194    318.311         0.107         0.458      15
  20  -250.55652     314.45        0.0377         0.233      13
  21  -250.57172    312.867        0.0888         0.166      13
  22  -250.58998    313.018        0.1326        -0.005      13
  23  -250.60917    315.097        0.1529        -0.178      15
  24  -250.62116    319.403        0.1169        -0.306      14
  25  -250.62403     320.33        0.0662        -0.206      11
  26  -250.62497    319.753        0.0384        -0.058      12
  27   -250.6257    319.875        0.0374         0.681      11
  28  -250.59278    324.527        0.1184        -0.042      11
  29  -250.62688    322.129        0.0733        -0.177      14
  30  -250.62879    321.971        0.0383        -0.128      12
  31  -250.62976     322.03        0.0165        -0.144      12
  32  -250.63012     322.19        0.0187        -0.161      12
  33  -250.63038    322.565        0.0235        -0.194      12
  34   -250.6305    322.729        0.0198        -0.202      19
  35   -250.6242    325.109        0.0177        -0.305      12
  36  -250.63066     323.01        0.0133        -0.239      12
  37  -250.63072     322.99        0.0175        -0.202      13
  38  -250.63091    322.913        0.0143        -0.196      19
  39  -250.63161    322.663        0.0231         -0.11      12
  40  -250.63253    322.036        0.0249        -0.083      12
  41  -250.63461    320.164        0.0098        -0.032      13

VASP's OSZICAR for HgCl2, on the final 6×4×2 k-mesh:
       N       E                     dE             d eps       ncg     rms          rms(c)
DAV:   1    -0.250666117279E+03   -0.25067E+03   -0.29053E+00  5422   0.133E+01    0.314E+00
DAV:   2    -0.250641908858E+03    0.24208E-01   -0.16451E-01  6168   0.411E+00    0.191E+00
DAV:   3    -0.250645692964E+03   -0.37841E-02   -0.40245E-02  6042   0.140E+00    0.763E-01
DAV:   4    -0.250645047246E+03    0.64572E-03   -0.52356E-03  6064   0.777E-01    0.466E-01
DAV:   5    -0.250645242134E+03   -0.19489E-03   -0.12544E-03  4704   0.154E-01    0.172E-01
DAV:   6    -0.250645198060E+03    0.44075E-04   -0.13410E-04  6112   0.135E-01    0.780E-02
DAV:   7    -0.250645196907E+03    0.11526E-05   -0.34505E-05  4916   0.294E-02
   1 F= -.25064520E+03 E0= -.25064520E+03  d E =-.123545E-12

CsHg5Cl11, as DFT relaxed it:
C2/m; a 11.667, b 14.023, c 6.621, α 90.0, β 119.3, γ 90.0
Cs 2a 0.000 0.000 0.000
Hg 8j 0.814 0.170 0.314
Hg 2b 0.500 0.000 0.000
Cl 8j 0.296 0.876 0.073
Cl 8j 0.577 0.276 0.302
Cl 2c 0.000 0.000 0.500
Cl 4i 0.350 0.000 0.607
Cs has 10 Cl at 3.31–3.68 Å; Hg has 2 Cl at 2.32–2.34 Å.

The relaxation of CsHg5Cl11 on the coarser k-mesh, printed by the script:
step   energy/eV  volume/Å³  force/(eV/Å)  pressure/GPa  cycles
   1   -350.2536    508.112        0.0267        -0.804       9
   2  -350.30164    498.015        0.0269        -0.596      14
   3  -350.35655    479.498        0.0213        -0.127      12
   4  -350.36242    470.452        0.0197         0.154      11
   5  -350.36303     472.34        0.0167         0.092      15

VASP's OSZICAR for CsHg5Cl11, on the final 4×3×3 k-mesh:
       N       E                     dE             d eps       ncg     rms          rms(c)
DAV:   1    -0.350377241822E+03   -0.35038E+03   -0.38131E+00  4160   0.126E+01    0.360E+00
DAV:   2    -0.350361797383E+03    0.15444E-01   -0.20543E-01  5040   0.360E+00    0.233E+00
DAV:   3    -0.350364546947E+03   -0.27496E-02   -0.44054E-02  4620   0.132E+00    0.719E-01
DAV:   4    -0.350364335805E+03    0.21114E-03   -0.61899E-03  4808   0.741E-01    0.432E-01
DAV:   5    -0.350364483471E+03   -0.14767E-03   -0.12057E-03  4348   0.132E-01    0.120E-01
DAV:   6    -0.350364434302E+03    0.49169E-04   -0.24243E-04  4832   0.163E-01    0.475E-02
DAV:   7    -0.350364441935E+03   -0.76329E-05   -0.50431E-05  4044   0.288E-02    0.346E-02
DAV:   8    -0.350364445543E+03   -0.36081E-05   -0.26452E-06  2128   0.129E-02
   1 F= -.35036445E+03 E0= -.35036445E+03  d E =-.185705-107
